# A pull to the peak of the stress for S24: Zn4HI7

Its self-consistent runs. A gap that is reported also takes in k-points off these meshes
| Program | Functional | Cutoff (eV) | Cell | Å³/atom | k-points | Energy (eV) | Band edges on its mesh (eV) | Pressure (GPa) | Largest force (eV/Å) |
| --- | --- | --- | --- | --- | --- | --- | --- | --- | --- |
| Our DFT code | r2scan+rvv10 | 500 | Zn8H2I14 | 35.987 | 8 | −132004.96918 | 3.1555 6.6590 | −0.103 | 0.0008 |
| Our DFT code | r2scan+rvv10 | 500 | Zn8H2I14 | 36.429 | 8 | −132004.95620 | 3.0154 6.5020 | −0.260 | 0.0009 |
| Our DFT code | r2scan+rvv10 | 500 | Zn8H2I14 | 36.241 | 8 | −132004.95977 | 3.0572 6.5628 | −0.216 | 0.0010 |
| Our DFT code | r2scan+rvv10 | 500 | Zn8H2I14 | 35.985 | 8 | −132004.96755 | 3.1495 6.6454 | −0.103 | 0.0012 |
| Our DFT code | r2scan+rvv10 | 500 | Zn8H2I14 | 35.758 | 8 | −132004.97119 | 3.2274 6.7361 | −0.017 | 0.0014 |
| Our DFT code | r2scan+rvv10 | 500 | Zn8H2I14 | 35.768 | 8 | −132004.97121 | 3.2241 6.7326 | −0.020 | 0.0006 |
| Our DFT code | r2scan+rvv10 | 500 | Zn8H2I14 | 35.540 | 8 | −132004.92701 | 3.3017 6.8247 | 0.240 | 0.0004 |
| Our DFT code | r2scan+rvv10 | 500 | Zn8H2I14 | 36.498 | 8 | −132004.94458 | 2.9717 6.4799 | −0.152 | 0.0018 |
| Our DFT code | r2scan+rvv10 | 500 | Zn8H2I14 | 36.306 | 8 | −132004.94877 | 3.0403 6.5562 | −0.074 | 0.0002 |
| Our DFT code | r2scan+rvv10 | 500 | Zn8H2I14 | 36.297 | 8 | −132004.94879 | 3.0443 6.5600 | −0.070 | 0.0024 |
| Our DFT code | r2scan+rvv10 | 500 | Zn8H2I14 | 36.951 | 8 | −132004.88968 | 2.8319 6.3519 | −0.114 | 0.0008 |
| Our DFT code | r2scan+rvv10 | 500 | Zn8H2I14 | 36.964 | 8 | −132004.88972 | 2.8267 6.3475 | −0.119 | 0.0014 |
| Our DFT code | r2scan+rvv10 | 500 | Zn8H2I14 | 37.571 | 8 | −132004.80204 | 2.6430 6.1662 | −0.148 | 0.0019 |
| Our DFT code | r2scan+rvv10 | 500 | Zn8H2I14 | 37.631 | 8 | −132004.80233 | 2.6228 6.1506 | −0.165 | 0.0006 |
| Our DFT code | r2scan+rvv10 | 500 | Zn8H2I14 | 37.648 | 8 | −132004.80233 | 2.6178 6.1466 | −0.168 | 0.0018 |
| Our DFT code | r2scan+rvv10 | 500 | Zn8H2I14 | 38.277 | 8 | −132004.68894 | 2.4415 5.9913 | −0.164 | 0.0021 |
| Our DFT code | r2scan+rvv10 | 500 | Zn8H2I14 | 38.443 | 8 | −132004.68955 | 2.3928 5.9476 | −0.206 | 0.0010 |
| Our DFT code | r2scan+rvv10 | 500 | Zn8H2I14 | 39.194 | 8 | −132004.56112 | 2.2066 5.7894 | −0.185 | 0.0009 |
| Our DFT code | r2scan+rvv10 | 500 | Zn8H2I14 | 39.339 | 8 | −132004.56191 | 2.1673 5.7534 | −0.215 | 0.0009 |
| Our DFT code | r2scan+rvv10 | 500 | Zn8H2I14 | 39.382 | 8 | −132004.56210 | 2.1543 5.7433 | −0.223 | 0.0012 |
| Our DFT code | r2scan+rvv10 | 500 | Zn8H2I14 | 40.288 | 8 | −132004.43274 | 1.9578 5.5736 | −0.197 | 0.0013 |
| Our DFT code | r2scan+rvv10 | 500 | Zn8H2I14 | 40.421 | 8 | −132004.43663 | 1.9173 5.5509 | −0.213 | 0.0009 |
| Our DFT code | r2scan+rvv10 | 500 | Zn8H2I14 | 40.469 | 8 | −132004.44304 | 1.8927 5.5599 | −0.204 | 0.0017 |
| Our DFT code | r2scan+rvv10 | 500 | Zn8H2I14 | 40.378 | 8 | −132004.44899 | 1.9165 5.6089 | −0.169 | 0.0016 |
| Our DFT code | r2scan+rvv10 | 500 | Zn8H2I14 | 40.197 | 8 | −132004.45548 | 1.9565 5.7020 | −0.104 | 0.0017 |
| Our DFT code | r2scan+rvv10 | 500 | Zn8H2I14 | 40.259 | 8 | −132004.45411 | 1.9449 5.6704 | −0.128 | 0.0017 |
| Our DFT code | r2scan+rvv10 | 500 | Zn8H2I14 | 40.243 | 8 | −132004.45466 | 1.9474 5.6789 | −0.123 | 0.0009 |
| Our DFT code | r2scan+rvv10 | 500 | Zn8H2I14 | 38.917 | 8 | −132004.62676 | 2.2657 5.8401 | −0.220 | 0.0020 |
| Our DFT code | r2scan+rvv10 | 500 | Zn8H2I14 | 39.839 | 8 | −132004.49707 | 2.0521 5.6559 | −0.213 | 0.0011 |
| Our DFT code | r2scan+rvv10 | 500 | Zn8H2I14 | 39.896 | 8 | −132004.49808 | 2.0322 5.6438 | −0.223 | 0.0012 |
| Our DFT code | r2scan+rvv10 | 500 | Zn8H2I14 | 39.886 | 8 | −132004.49881 | 2.0306 5.6477 | −0.220 | 0.0012 |
| Our DFT code | r2scan+rvv10 | 500 | Zn8H2I14 | 39.862 | 8 | −132004.49922 | 2.0346 5.6540 | −0.216 | 0.0009 |
